# A shear to the peak of the stress for S492: V2CrGeF20

Its self-consistent runs, the preliminary ones and those for corrections included. Energies and band edges depend on the cutoff and k-points, and different programs and functionals share no zero. A gap that is reported also takes in k-points off these meshes
| Program | Functional | Cutoff (eV) | Cell | Å³/atom | k-points | Energy (eV) | Band edges on its mesh (eV) | Pressure (GPa) | Largest force (eV/Å) |
| --- | --- | --- | --- | --- | --- | --- | --- | --- | --- |
| Our DFT code | r2scan+rvv10 | 500 | Cr1Ge1V2F20 | 12.052 | 18 | −29709.12341 | 0.5473 1.7766 | 0.001 | 0.0014 |
| Our DFT code | r2scan+rvv10 | 500 | Cr1Ge1V2F20 | 12.052 | 71 | −29709.12341 | 0.5463 1.7766 | 0.001 | 0.0014 |
| Our DFT code | r2scan+rvv10 | 500 | Cr1Ge1V2F20 | 12.052 | 31 | −29709.12131 | 0.5593 1.7733 | −0.005 | 0.0010 |
| Our DFT code | r2scan+rvv10 | 500 | Cr1Ge1V2F20 | 12.173 | 31 | −29709.11820 | 0.4588 1.6674 | −0.186 | 0.0011 |
| Our DFT code | r2scan+rvv10 | 500 | Cr1Ge1V2F20 | 12.173 | 31 | −29709.11846 | 0.4570 1.6592 | −0.192 | 0.0012 |
| Our DFT code | r2scan+rvv10 | 500 | Cr1Ge1V2F20 | 12.173 | 31 | −29709.11819 | 0.4429 1.6675 | −0.164 | 0.0017 |
| Our DFT code | r2scan+rvv10 | 500 | Cr1Ge1V2F20 | 12.052 | 31 | −29709.12035 | 0.5660 1.7711 | 0.009 | 0.0007 |
| Our DFT code | r2scan+rvv10 | 500 | Cr1Ge1V2F20 | 12.052 | 31 | −29709.12016 | 0.5636 1.7729 | 0.006 | 0.0006 |
| Our DFT code | r2scan+rvv10 | 500 | Cr1Ge1V2F20 | 12.049 | 31 | −29709.12133 | 0.5635 1.7755 | −0.000 | 0.0009 |
| Our DFT code | r2scan+rvv10 | 500 | Cr1Ge1V2F20 | 12.040 | 31 | −29709.09119 | 0.6199 1.7740 | 0.051 | 0.0022 |
| Our DFT code | r2scan+rvv10 | 500 | Cr1Ge1V2F20 | 12.078 | 31 | −29709.09144 | 0.5819 1.7393 | −0.005 | 0.0008 |
| Our DFT code | r2scan+rvv10 | 500 | Cr1Ge1V2F20 | 12.075 | 31 | −29709.09143 | 0.5846 1.7425 | 0.000 | 0.0002 |
| Our DFT code | r2scan+rvv10 | 500 | Cr1Ge1V2F20 | 12.109 | 31 | −29709.00483 | 0.6161 1.7009 | 0.129 | 0.0022 |
| Our DFT code | r2scan+rvv10 | 500 | Cr1Ge1V2F20 | 12.192 | 31 | −29709.00649 | 0.5310 1.6261 | 0.015 | 0.0022 |
| Our DFT code | r2scan+rvv10 | 500 | Cr1Ge1V2F20 | 12.202 | 31 | −29709.00644 | 0.5202 1.6171 | 0.005 | 0.0012 |
| Our DFT code | r2scan+rvv10 | 500 | Cr1Ge1V2F20 | 12.329 | 31 | −29708.90120 | 0.4352 1.4986 | 0.095 | 0.0005 |
| Our DFT code | r2scan+rvv10 | 500 | Cr1Ge1V2F20 | 12.411 | 31 | −29708.90343 | 0.3504 1.4277 | 0.019 | 0.0021 |
| Our DFT code | r2scan+rvv10 | 500 | Cr1Ge1V2F20 | 12.433 | 31 | −29708.90342 | 0.3312 1.4091 | 0.008 | 0.0012 |
| Our DFT code | r2scan+rvv10 | 500 | Cr1Ge1V2F20 | 12.441 | 31 | −29708.90338 | 0.3248 1.4019 | −0.006 | 0.0008 |
| Our DFT code | r2scan+rvv10 | 500 | Cr1Ge1V2F20 | 12.138 | 31 | −29709.05371 | 0.5538 1.6790 | −0.016 | 0.0014 |
| Our DFT code | r2scan+rvv10 | 500 | Cr1Ge1V2F20 | 12.128 | 31 | −29709.05387 | 0.5640 1.6882 | −0.003 | 0.0010 |
| Our DFT code | r2scan+rvv10 | 500 | Cr1Ge1V2F20 | 12.321 | 31 | −29708.95398 | 0.4260 1.5075 | −0.007 | 0.0005 |
| Our DFT code | r2scan+rvv10 | 500 | Cr1Ge1V2F20 | 12.316 | 31 | −29708.95415 | 0.4309 1.5123 | −0.007 | 0.0009 |
| Our DFT code | r2scan+rvv10 | 500 | Cr1Ge1V2F20 | 12.309 | 31 | −29708.95418 | 0.4372 1.5185 | 0.002 | 0.0013 |
| Our DFT code | r2scan+rvv10 | 500 | Cr1Ge1V2F20 | 12.375 | 31 | −29708.92810 | 0.3812 1.4596 | −0.002 | 0.0009 |
